# A comparison of methods: MoXeO3 (part 1 of 2)

The nominal charges in MoXeO3 are Mo +4, Xe +2 and O -2.

VASP's OUTCAR for polymorph S112, relaxed in r2SCAN+D3(BJ)
  FREE ENERGIE OF THE ION-ELECTRON SYSTEM (eV)
  ---------------------------------------------------
  free  energy   TOTEN  =      -463.62273144 eV
  energy  without entropy=     -463.62273144  energy(sigma->0) =     -463.62273144
 Edisp (eV)   -2.04047
  in kB      -1.47784    -1.86264    -1.33598    -0.10519     0.01503    -0.03249
  external pressure =       -1.56 kB  Pullay stress =        0.00 kB
 VOLUME and BASIS-vectors are now :
 -----------------------------------------------------------------------------
  energy-cutoff  :      600.00
  volume of cell :      792.08
      direct lattice vectors                 reciprocal lattice vectors
     5.334815234 -0.003923493  0.003276978     0.187420415 -0.051563195 -0.016964613
     2.202090067  8.007241537 -0.009568378     0.000091708  0.124861970  0.000198965
     1.669677464 -0.030768866 18.539661633    -0.000033080  0.000073556  0.053941518
  length of vectors
     5.334817683  8.304529442 18.614720600     0.195122969  0.124862163  0.053941579

VASP's OUTCAR for polymorph S112, relaxed in r2SCAN+D4
  FREE ENERGIE OF THE ION-ELECTRON SYSTEM (eV)
  ---------------------------------------------------
  free  energy   TOTEN  =      -463.57803084 eV
  energy  without entropy=     -463.57803084  energy(sigma->0) =     -463.57803084
  Edisp (eV):   -1.99024
  in kB      -1.53571    -1.46643    -1.77849     0.01108    -0.00863    -0.02964
  external pressure =       -1.59 kB  Pullay stress =        0.00 kB
 VOLUME and BASIS-vectors are now :
 -----------------------------------------------------------------------------
  energy-cutoff  :      600.00
  volume of cell :      793.39
      direct lattice vectors                 reciprocal lattice vectors
     5.332397733 -0.002605635  0.007330973     0.187531183 -0.051704292 -0.017130037
     2.203065245  7.997622105 -0.021480064     0.000060536  0.125021574  0.000403642
     1.682576821 -0.060878453 18.603772264    -0.000073828  0.000164725  0.053759756
  length of vectors
     5.332403409  8.295535981 18.679804961     0.195281122  0.125022240  0.053760059

VASP's OUTCAR for polymorph S112, relaxed in r2SCAN+rVV10
  FREE ENERGIE OF THE ION-ELECTRON SYSTEM (eV)
  ---------------------------------------------------
  free  energy   TOTEN  =      -453.12422736 eV
  energy  without entropy=     -453.12422736  energy(sigma->0) =     -453.12422736
  in kB      -1.65814    -1.47984    -1.11395     0.33742    -0.06094    -0.03707
  external pressure =       -1.42 kB  Pullay stress =        0.00 kB
 VOLUME and BASIS-vectors are now :
 -----------------------------------------------------------------------------
  energy-cutoff  :      600.00
  volume of cell :      765.55
      direct lattice vectors                 reciprocal lattice vectors
     5.332441468  0.027942041 -0.002854599     0.187788319 -0.050811032 -0.017356794
     2.165093253  8.005956182 -0.012195281    -0.000655515  0.125084069 -0.000137491
     1.667410725  0.028476208 17.956850145     0.000029408  0.000076873  0.055686202
  length of vectors
     5.332515440  8.293558459 18.034121452     0.195313778  0.125085862  0.055686262

VASP's OUTCAR for polymorph S51, relaxed in r2SCAN+D3(BJ)
  FREE ENERGIE OF THE ION-ELECTRON SYSTEM (eV)
  ---------------------------------------------------
  free  energy   TOTEN  =      -463.67867831 eV
  energy  without entropy=     -463.67867831  energy(sigma->0) =     -463.67867831
 Edisp (eV)   -2.08775
  in kB      -1.48981    -1.40188    -1.73247     0.01003     0.03670    -0.00144
  external pressure =       -1.54 kB  Pullay stress =        0.00 kB
 VOLUME and BASIS-vectors are now :
 -----------------------------------------------------------------------------
  energy-cutoff  :      600.00
  volume of cell :      757.95
      direct lattice vectors                 reciprocal lattice vectors
     5.335349572 -0.006577493  0.001834376     0.187364329 -0.051986415  0.002109299
     2.218394649  7.996285972  0.023809215     0.000163532  0.125093358 -0.027092068
     0.867519940  3.847684036 17.771311504    -0.000019559 -0.000162228  0.056306546
  length of vectors
     5.335353941  8.298339053 18.203757190     0.194454180  0.127993574  0.056306783

VASP's OUTCAR for polymorph S51, relaxed in r2SCAN+D4
  FREE ENERGIE OF THE ION-ELECTRON SYSTEM (eV)
  ---------------------------------------------------
  free  energy   TOTEN  =      -463.62439101 eV
  energy  without entropy=     -463.62439101  energy(sigma->0) =     -463.62439101
  Edisp (eV):   -2.02256
  in kB      -1.62167    -1.51612    -2.04699    -0.00239     0.04946    -0.00587
  external pressure =       -1.73 kB  Pullay stress =        0.00 kB
 VOLUME and BASIS-vectors are now :
 -----------------------------------------------------------------------------
  energy-cutoff  :      600.00
  volume of cell :      764.86
      direct lattice vectors                 reciprocal lattice vectors
     5.334424038 -0.006844206  0.002164047     0.187394128 -0.051983208  0.002068559
     2.217608353  7.995140914  0.022379704     0.000171390  0.125103493 -0.026815658
     0.868250742  3.843753213 17.937869175    -0.000022821 -0.000149811  0.055781188
  length of vectors
     5.334428867  8.297021507 18.365605045     0.194481598  0.127945272  0.055781394

VASP's OUTCAR for polymorph S51, relaxed in r2SCAN+rVV10
  FREE ENERGIE OF THE ION-ELECTRON SYSTEM (eV)
  ---------------------------------------------------
  free  energy   TOTEN  =      -453.19788971 eV
  energy  without entropy=     -453.19788971  energy(sigma->0) =     -453.19788971
  in kB      -1.68055    -1.57467    -2.48829    -0.16322     0.07699    -0.04908
  external pressure =       -1.91 kB  Pullay stress =        0.00 kB
 VOLUME and BASIS-vectors are now :
 -----------------------------------------------------------------------------
  energy-cutoff  :      600.00
  volume of cell :      738.20
      direct lattice vectors                 reciprocal lattice vectors
     5.332221702  0.030597619  0.006082209     0.187830183 -0.051179740  0.002268953
     2.181081569  8.004855372  0.005934195    -0.000686824  0.125131605 -0.027363782
     0.824238884  3.793004704 17.324310921    -0.000065708 -0.000024894  0.057730930
  length of vectors
     5.332312958  8.296677742 17.753816584     0.194691272  0.128090464  0.057730973

VASP's OUTCAR for polymorph S69, relaxed in r2SCAN+D3(BJ)
  FREE ENERGIE OF THE ION-ELECTRON SYSTEM (eV)
  ---------------------------------------------------
  free  energy   TOTEN  =      -618.19248089 eV
  energy  without entropy=     -618.19248089  energy(sigma->0) =     -618.19248089
 Edisp (eV)   -2.79735
  in kB      -1.56284    -1.52677    -1.36687     0.01089    -0.00620    -0.01287
  external pressure =       -1.49 kB  Pullay stress =        0.00 kB
 VOLUME and BASIS-vectors are now :
 -----------------------------------------------------------------------------
  energy-cutoff  :      600.00
  volume of cell :     1010.17
      direct lattice vectors                 reciprocal lattice vectors
     5.338260050  0.006172500  0.001498794     0.187343778 -0.010696765 -0.015864741
     0.610766536 10.683286015  0.009247403    -0.000102078  0.093629058 -0.022022995
     1.738484293  4.169482515 17.718174374    -0.000015794 -0.000047962  0.056452059
  length of vectors
     5.338263829 10.700734617 18.284983326     0.188318352  0.096184319  0.056452082

VASP's OUTCAR for polymorph S69, relaxed in r2SCAN+D4
  FREE ENERGIE OF THE ION-ELECTRON SYSTEM (eV)
  ---------------------------------------------------
  free  energy   TOTEN  =      -618.12105901 eV
  energy  without entropy=     -618.12105901  energy(sigma->0) =     -618.12105901
  Edisp (eV):   -2.71047
  in kB      -1.69920    -1.60391    -1.76939     0.01880     0.02066    -0.00756
  external pressure =       -1.69 kB  Pullay stress =        0.00 kB
 VOLUME and BASIS-vectors are now :
 -----------------------------------------------------------------------------
  energy-cutoff  :      600.00
  volume of cell :     1019.94
      direct lattice vectors                 reciprocal lattice vectors
     5.338081680  0.006481689  0.000590769     0.187347950 -0.010707037 -0.015678125
     0.611364860 10.681936638  0.010591711    -0.000111291  0.093643989 -0.021820820
     1.735732189  4.171381701 17.892620184    -0.000006120 -0.000055080  0.055902398
  length of vectors
     5.338085648 10.699422859 18.454242021     0.188307458  0.096152781  0.055902426

VASP's OUTCAR for polymorph S69, relaxed in r2SCAN+rVV10
  FREE ENERGIE OF THE ION-ELECTRON SYSTEM (eV)
  ---------------------------------------------------
  free  energy   TOTEN  =      -604.22507244 eV
  energy  without entropy=     -604.22507244  energy(sigma->0) =     -604.22507244
  in kB      -1.03701    -0.85803    -1.45767     0.24353     0.04120     0.03842
  external pressure =       -1.12 kB  Pullay stress =        0.00 kB
 VOLUME and BASIS-vectors are now :
 -----------------------------------------------------------------------------
  energy-cutoff  :      600.00
  volume of cell :      981.30
      direct lattice vectors                 reciprocal lattice vectors
     5.334671103 -0.030079568 -0.002421165     0.187380310 -0.011573471 -0.016335045
     0.658171973 10.664970495 -0.006259936     0.000518182  0.093719666 -0.022599339
     1.758942229  4.147161514 17.238647861     0.000026506  0.000032407  0.057998689
  length of vectors
     5.334756453 10.685262055 17.817514037     0.188446702  0.096407336  0.057998704

VASP's OUTCAR for polymorph S63, relaxed in r2SCAN+D3(BJ)
  FREE ENERGIE OF THE ION-ELECTRON SYSTEM (eV)
  ---------------------------------------------------
  free  energy   TOTEN  =      -618.20481500 eV
  energy  without entropy=     -618.20481500  energy(sigma->0) =     -618.20481500
 Edisp (eV)   -2.80050
  in kB      -1.77731    -1.73038    -1.45271     0.00064    -0.10059    -0.04295
  external pressure =       -1.65 kB  Pullay stress =        0.00 kB
 VOLUME and BASIS-vectors are now :
 -----------------------------------------------------------------------------
  energy-cutoff  :      600.00
  volume of cell :     1003.92
      direct lattice vectors                 reciprocal lattice vectors
     5.342085790 -0.005816818 -0.006189944     0.187222751  0.010646386  0.015843118
    -0.604956876 10.680578096 -0.028268535     0.000130668  0.093700713  0.024717597
    -1.226146456 -4.643760250 17.610282333     0.000066018  0.000154153  0.056830253
  length of vectors
     5.342092543 10.697734358 18.253492494     0.188193274  0.096906141  0.056830500

VASP's OUTCAR for polymorph S63, relaxed in r2SCAN+D4
  FREE ENERGIE OF THE ION-ELECTRON SYSTEM (eV)
  ---------------------------------------------------
  free  energy   TOTEN  =      -618.13001611 eV
  energy  without entropy=     -618.13001611  energy(sigma->0) =     -618.13001611
  Edisp (eV):   -2.70925
  in kB      -1.80981    -1.71887    -1.39969    -0.02116    -0.07950     0.00413
  external pressure =       -1.64 kB  Pullay stress =        0.00 kB
 VOLUME and BASIS-vectors are now :
 -----------------------------------------------------------------------------
  energy-cutoff  :      600.00
  volume of cell :     1014.65
      direct lattice vectors                 reciprocal lattice vectors
     5.340791874 -0.006367959 -0.008706524     0.187276614  0.010693329  0.015772474
    -0.605913889 10.679690060 -0.046152100     0.000151886  0.093750607  0.024601142
    -1.233418085 -4.672277738 17.812840243     0.000091930  0.000248129  0.056210728
  length of vectors
     5.340802767 10.696964122 18.456672966     0.188243588  0.096924793  0.056211351

VASP's OUTCAR for polymorph S63, relaxed in r2SCAN+rVV10
  FREE ENERGIE OF THE ION-ELECTRON SYSTEM (eV)
  ---------------------------------------------------
  free  energy   TOTEN  =      -604.24723395 eV
  energy  without entropy=     -604.24723395  energy(sigma->0) =     -604.24723395
  in kB      -0.98647    -0.89889    -1.11042    -0.17528    -0.10771    -0.10233
  external pressure =       -1.00 kB  Pullay stress =        0.00 kB
 VOLUME and BASIS-vectors are now :
 -----------------------------------------------------------------------------
  energy-cutoff  :      600.00
  volume of cell :      970.87
      direct lattice vectors                 reciprocal lattice vectors
     5.338799884  0.028889290  0.006779696     0.187225236  0.011469154  0.016312787
    -0.650638484 10.659310047 -0.026808843    -0.000539583  0.093844691  0.025018934
    -1.207683944 -4.556260203 17.064243569    -0.000075233  0.000142878  0.058634895
  length of vectors
     5.338882351 10.679182545 17.703288286     0.188284193  0.097123963  0.058635118

VASP's OUTCAR for polymorph S2, relaxed in r2SCAN+D3(BJ)
  FREE ENERGIE OF THE ION-ELECTRON SYSTEM (eV)
  ---------------------------------------------------
  free  energy   TOTEN  =      -309.10222738 eV
  energy  without entropy=     -309.10222738  energy(sigma->0) =     -309.10222738
 Edisp (eV)   -1.48781
  in kB      -2.07628    -1.70740    -2.02346    -0.00042    -0.04212    -0.00506
  external pressure =       -1.94 kB  Pullay stress =        0.00 kB
 VOLUME and BASIS-vectors are now :
 -----------------------------------------------------------------------------
  energy-cutoff  :      600.00
  volume of cell :      454.03
      direct lattice vectors                 reciprocal lattice vectors
     3.939344680  0.000298018  0.001946369     0.253847040  0.000053901  0.004623011
    -0.001335150  7.326704483 -0.012111275    -0.000017661  0.136511545  0.014843656
    -0.286171130 -1.710822181 15.733450749    -0.000031417  0.000105077  0.063569702
  length of vectors
     3.939345172  7.326714615 15.828780083     0.253889139  0.137316192  0.063569797

VASP's OUTCAR for polymorph S2, relaxed in r2SCAN+D4
  FREE ENERGIE OF THE ION-ELECTRON SYSTEM (eV)
  ---------------------------------------------------
  free  energy   TOTEN  =      -309.04816604 eV
  energy  without entropy=     -309.04816604  energy(sigma->0) =     -309.04816604
  Edisp (eV):   -1.42760
  in kB      -2.14371    -1.70536    -1.95021     0.00459    -0.04486     0.00101
  external pressure =       -1.93 kB  Pullay stress =        0.00 kB
 VOLUME and BASIS-vectors are now :
 -----------------------------------------------------------------------------
  energy-cutoff  :      600.00
  volume of cell :      456.76
      direct lattice vectors                 reciprocal lattice vectors
     3.939604256  0.000260725  0.002077022     0.253830180  0.000055332  0.004587100
    -0.001404743  7.326150631 -0.010639493    -0.000016800  0.136518716  0.014728022
    -0.285661743 -1.707591010 15.827878169    -0.000033320  0.000091761  0.063188961
  length of vectors
     3.939604812  7.326158491 15.922286175     0.253871631  0.137310869  0.063189036

VASP's OUTCAR for polymorph S2, relaxed in r2SCAN+rVV10
  FREE ENERGIE OF THE ION-ELECTRON SYSTEM (eV)
  ---------------------------------------------------
  free  energy   TOTEN  =      -302.17359531 eV
  energy  without entropy=     -302.17359531  energy(sigma->0) =     -302.17359531
  in kB      -2.36575    -1.08804    -1.71469     0.04088    -0.08707     0.17153
  external pressure =       -1.72 kB  Pullay stress =        0.00 kB
 VOLUME and BASIS-vectors are now :
 -----------------------------------------------------------------------------
  energy-cutoff  :      600.00
  volume of cell :      443.92
      direct lattice vectors                 reciprocal lattice vectors
     3.930535447 -0.000325641  0.002424095     0.254415185  0.000048508  0.004996915
    -0.001274959  7.321606059 -0.006161802     0.000002191  0.136594508  0.014796509
    -0.302678382 -1.671106640 15.426926438    -0.000039976  0.000054551  0.064826851
  length of vectors
     3.930536208  7.321608763 15.520124708     0.254464257  0.137393581  0.064826886

VASP's OUTCAR for polymorph S5, relaxed in r2SCAN+D3(BJ)
  FREE ENERGIE OF THE ION-ELECTRON SYSTEM (eV)
  ---------------------------------------------------
  free  energy   TOTEN  =      -618.17094605 eV
  energy  without entropy=     -618.17094605  energy(sigma->0) =     -618.17094605
 Edisp (eV)   -2.96476
  in kB      -1.95889    -2.08329    -1.70551     0.00573     0.00229    -0.08881
  external pressure =       -1.92 kB  Pullay stress =        0.00 kB
 VOLUME and BASIS-vectors are now :
 -----------------------------------------------------------------------------
  energy-cutoff  :      600.00
  volume of cell :      913.23
      direct lattice vectors                 reciprocal lattice vectors
     3.935944188 -0.000021070  0.001819844     0.254061819  0.000110255  0.014761014
    -0.003221736  7.334650451  0.000666433    -0.000001656  0.136338679  0.005159837
    -1.837359247 -1.197195459 31.632978045    -0.000014616 -0.000002879  0.031611621
  length of vectors
     3.935944609  7.334651189 31.708901999     0.254490290  0.136436283  0.031611624

VASP's OUTCAR for polymorph S5, relaxed in r2SCAN+D4
  FREE ENERGIE OF THE ION-ELECTRON SYSTEM (eV)
  ---------------------------------------------------
  free  energy   TOTEN  =      -618.06712298 eV
  energy  without entropy=     -618.06712298  energy(sigma->0) =     -618.06712298
  Edisp (eV):   -2.84727
  in kB      -1.97321    -2.07718    -1.71020     0.01064     0.00154    -0.12577
  external pressure =       -1.92 kB  Pullay stress =        0.00 kB
 VOLUME and BASIS-vectors are now :
 -----------------------------------------------------------------------------
  energy-cutoff  :      600.00
  volume of cell :      919.49
      direct lattice vectors                 reciprocal lattice vectors
     3.936303371 -0.000119102  0.001197129     0.254040948  0.000092367  0.014846109
    -0.002766509  7.333807621  0.001711347     0.000002608  0.136353654  0.004990600
    -1.860925229 -1.165712926 31.850694030    -0.000009548 -0.000007330  0.031395664
  length of vectors
     3.936303555  7.333808343 31.926300123     0.254474397  0.136444952  0.031395666

VASP's OUTCAR for polymorph S5, relaxed in r2SCAN+rVV10
  FREE ENERGIE OF THE ION-ELECTRON SYSTEM (eV)
  ---------------------------------------------------
  free  energy   TOTEN  =      -604.30692553 eV
  energy  without entropy=     -604.30692553  energy(sigma->0) =     -604.30692553
  in kB      -1.69701    -1.82430    -1.80934     0.00101    -0.00484     0.03387
  external pressure =       -1.78 kB  Pullay stress =        0.00 kB
 VOLUME and BASIS-vectors are now :
 -----------------------------------------------------------------------------
  energy-cutoff  :      600.00
  volume of cell :      892.68
      direct lattice vectors                 reciprocal lattice vectors
     3.927844529  0.000136205 -0.001034439     0.254596270  0.000163095  0.014101632
    -0.004678861  7.330106771 -0.000303720    -0.000003296  0.136423884  0.005447094
    -1.716547504 -1.238021175 31.005525698     0.000008494  0.000001342  0.032252839
  length of vectors
     3.927844668  7.330108271 31.077674552     0.254986555  0.136532586  0.032252841

VASP's OUTCAR for polymorph S9, relaxed in r2SCAN+D3(BJ)
  FREE ENERGIE OF THE ION-ELECTRON SYSTEM (eV)
  ---------------------------------------------------
  free  energy   TOTEN  =      -618.55758327 eV
  energy  without entropy=     -618.55758327  energy(sigma->0) =     -618.55758327
 Edisp (eV)   -3.43329
  in kB      -6.58654    -6.55494    -8.69009     0.00647    -0.07419     0.60900
  external pressure =       -7.28 kB  Pullay stress =        0.00 kB
 VOLUME and BASIS-vectors are now :
 -----------------------------------------------------------------------------
  energy-cutoff  :      600.00
  volume of cell :      909.74
      direct lattice vectors                 reciprocal lattice vectors
     3.938647000 -0.000000000 -0.000000000     0.253894294  0.000271530  0.003378570
    -0.007793000  7.286840000  0.000000000     0.000000000  0.137233698  0.015573996
    -0.417957000 -3.597246000 31.697926000     0.000000000 -0.000000000  0.031547805
  length of vectors
     3.938647000  7.286844167 31.904127939     0.253916918  0.138114580  0.031547805

VASP's OUTCAR for polymorph S9, relaxed in r2SCAN+D4
  FREE ENERGIE OF THE ION-ELECTRON SYSTEM (eV)
  ---------------------------------------------------
  free  energy   TOTEN  =      -618.07528462 eV
  energy  without entropy=     -618.07528462  energy(sigma->0) =     -618.07528462
  Edisp (eV):   -2.85475
  in kB      -2.03832    -2.13553    -1.71043     0.01524    -0.00647    -0.05215
  external pressure =       -1.96 kB  Pullay stress =        0.00 kB
 VOLUME and BASIS-vectors are now :
 -----------------------------------------------------------------------------
  energy-cutoff  :      600.00
  volume of cell :      914.30
      direct lattice vectors                 reciprocal lattice vectors
     3.933898487  0.000230791  0.001321205     0.254199908  0.000199776  0.002513968
    -0.005745126  7.325402930 -0.001205428    -0.000013225  0.136513807  0.015530712
    -0.310943760 -3.609608359 31.727924787    -0.000010586  0.000005178  0.031518462
  length of vectors
     3.933898716  7.325405282 31.934106686     0.254212417  0.137394406  0.031518464

VASP's OUTCAR for polymorph S9, relaxed in r2SCAN+rVV10
  FREE ENERGIE OF THE ION-ELECTRON SYSTEM (eV)
  ---------------------------------------------------
  free  energy   TOTEN  =      -604.32185500 eV
  energy  without entropy=     -604.32185500  energy(sigma->0) =     -604.32185500
  in kB      -2.14539    -2.19481    -1.79777     0.00263    -0.01068    -0.04167
  external pressure =       -2.05 kB  Pullay stress =        0.00 kB
 VOLUME and BASIS-vectors are now :
 -----------------------------------------------------------------------------
  energy-cutoff  :      600.00
  volume of cell :      889.06
      direct lattice vectors                 reciprocal lattice vectors
     3.923593588  0.000270574  0.001037941     0.254867671  0.000248876  0.002671817
    -0.007141691  7.325628932 -0.001116979    -0.000013596  0.136509448  0.015809374
    -0.320767802 -3.582326095 30.932091942    -0.000008553  0.000004921  0.032329365
  length of vectors
     3.923593734  7.325632498 31.140492355     0.254881797  0.137421854  0.032329366

VASP's OUTCAR for polymorph S1, relaxed in r2SCAN+D3(BJ)
  FREE ENERGIE OF THE ION-ELECTRON SYSTEM (eV)
  ---------------------------------------------------
  free  energy   TOTEN  =      -463.63543111 eV
  energy  without entropy=     -463.63543111  energy(sigma->0) =     -463.63543111
 Edisp (eV)   -2.28648
  in kB      -1.67935    -1.71465    -1.66095     0.00000     0.00000    -0.07533
  external pressure =       -1.68 kB  Pullay stress =        0.00 kB
 VOLUME and BASIS-vectors are now :
 -----------------------------------------------------------------------------
  energy-cutoff  :      600.00
  volume of cell :      659.61
      direct lattice vectors                 reciprocal lattice vectors
     3.939438911 -0.000000000  0.002048073     0.253840832 -0.000000000  0.004662243
     0.000000000 11.027001674  0.000000000     0.000000000  0.090686483  0.000000000
    -0.278882980  0.000000000 15.184084156    -0.000034239  0.000000000  0.065857805
  length of vectors
     3.939439443 11.027001674 15.186645034     0.253883644  0.090686483  0.065857814

VASP's OUTCAR for polymorph S1, relaxed in r2SCAN+D4
  FREE ENERGIE OF THE ION-ELECTRON SYSTEM (eV)
  ---------------------------------------------------
  free  energy   TOTEN  =      -463.54695105 eV
  energy  without entropy=     -463.54695105  energy(sigma->0) =     -463.54695105
  Edisp (eV):   -2.18500
  in kB      -1.59407    -1.69879    -1.65611     0.00000     0.00000    -0.09230
  external pressure =       -1.65 kB  Pullay stress =        0.00 kB
 VOLUME and BASIS-vectors are now :
 -----------------------------------------------------------------------------
  energy-cutoff  :      600.00
  volume of cell :      664.45
      direct lattice vectors                 reciprocal lattice vectors
     3.939532945  0.000000000  0.002406689     0.253834364  0.000000000  0.004636607
     0.000000000 11.023885098  0.000000000     0.000000000  0.090712121  0.000000000
    -0.279465662  0.000000000 15.299546190    -0.000039929  0.000000000  0.065360686
  length of vectors
     3.939533680 11.023885098 15.302098375     0.253876708  0.090712121  0.065360699

VASP's OUTCAR for polymorph S1, relaxed in r2SCAN+rVV10
  FREE ENERGIE OF THE ION-ELECTRON SYSTEM (eV)
  ---------------------------------------------------
  free  energy   TOTEN  =      -453.27280898 eV
  energy  without entropy=     -453.27280898  energy(sigma->0) =     -453.27280898
  in kB      -1.60656    -1.56790    -1.48556     0.00000     0.00000    -0.06071
  external pressure =       -1.55 kB  Pullay stress =        0.00 kB
 VOLUME and BASIS-vectors are now :
 -----------------------------------------------------------------------------
  energy-cutoff  :      600.00
  volume of cell :      643.42
      direct lattice vectors                 reciprocal lattice vectors
     3.928553781 -0.000000000  0.002014299     0.254544118  0.000000000  0.004837140
     0.000000000 11.025938254 -0.000000000     0.000000000  0.090695229  0.000000000
    -0.282272906  0.000000000 14.854006050    -0.000034518  0.000000000  0.067321250
  length of vectors
     3.928554297 11.025938254 14.856687845     0.254590074  0.090695229  0.067321259

VASP's OUTCAR for polymorph S8, relaxed in r2SCAN+D3(BJ)
  FREE ENERGIE OF THE ION-ELECTRON SYSTEM (eV)
  ---------------------------------------------------
  free  energy   TOTEN  =      -927.22040600 eV
  energy  without entropy=     -927.22040600  energy(sigma->0) =     -927.22040600
 Edisp (eV)   -4.47258
  in kB      -1.96968    -1.87875    -1.99756    -0.03807    -0.11250     0.02108
  external pressure =       -1.95 kB  Pullay stress =        0.00 kB
 VOLUME and BASIS-vectors are now :
 -----------------------------------------------------------------------------
  energy-cutoff  :      600.00
  volume of cell :     1360.50
      direct lattice vectors                 reciprocal lattice vectors
     3.938011204 -0.001289243  0.000452950     0.253933574 -0.004623578  0.001722377
     0.305638532 16.787613421  0.004035382     0.000022107  0.059572767 -0.022635792
     0.002791206  7.820185833 20.581129683    -0.000005593 -0.000011579  0.048592598
  length of vectors
     3.938011441 16.790395933 22.016771182     0.253981503  0.063728284  0.048592600

VASP's OUTCAR for polymorph S8, relaxed in r2SCAN+D4
  FREE ENERGIE OF THE ION-ELECTRON SYSTEM (eV)
  ---------------------------------------------------
  free  energy   TOTEN  =      -927.06066123 eV
  energy  without entropy=     -927.06066123  energy(sigma->0) =     -927.06066123
  Edisp (eV):   -4.28486
  in kB      -2.05534    -1.80490    -2.01205     0.00793    -0.12214     0.01912
  external pressure =       -1.96 kB  Pullay stress =        0.00 kB
 VOLUME and BASIS-vectors are now :
 -----------------------------------------------------------------------------
  energy-cutoff  :      600.00
  volume of cell :     1371.88
      direct lattice vectors                 reciprocal lattice vectors
     3.938485976 -0.002065838  0.000626928     0.253901957 -0.004664702  0.001702681
     0.310135839 16.884724708  0.010635477     0.000034576  0.059238360 -0.022013044
     0.002497168  7.667712651 20.634256770    -0.000007732 -0.000030391  0.048474392
  length of vectors
     3.938486568 16.887576079 22.012868418     0.253950511  0.063196191  0.048474402

VASP's OUTCAR for polymorph S8, relaxed in r2SCAN+rVV10
  FREE ENERGIE OF THE ION-ELECTRON SYSTEM (eV)
  ---------------------------------------------------
  free  energy   TOTEN  =      -906.43844042 eV
  energy  without entropy=     -906.43844042  energy(sigma->0) =     -906.43844042
  in kB      -1.68253    -1.96196    -1.86060    -0.00844    -0.02644    -0.01288
  external pressure =       -1.84 kB  Pullay stress =        0.00 kB
 VOLUME and BASIS-vectors are now :
 -----------------------------------------------------------------------------
  energy-cutoff  :      600.00
  volume of cell :     1328.50
      direct lattice vectors                 reciprocal lattice vectors
     3.928725243  0.000323896 -0.000116549     0.254535909 -0.004470862  0.001725218
     0.290334654 16.523981104 -0.014005782    -0.000005701  0.060497827 -0.024040498
     0.004131393  8.129308503 20.457374604     0.000001446  0.000041393  0.048865679
  length of vectors
     3.928725258 16.526537505 22.013401588     0.254581016  0.065099406  0.048865696
